# Charges and bonding: MnSn4HN3, polymorph S1685

The nominal charges in MnSn4HN3 are Mn +2, Sn +2, H -1 and N -3.

Charges and bonding of MnSn4HN3 in polymorph S1685
Structure: S1685 (P1), 18 atoms
Spins: parallel, the lowest order found in this cell; U − J: Mn 2.4 eV, as calculated in VASP for this composition, chosen within the range tried to match HSE06's moment
No gap as relaxed, with no U and the relaxation's own spin order: S1685 (P1)
Method: Bader basins of the density in r²SCAN+U with rVV10, by critic2

Bader charges (e) and basin volumes (Å³), as each element's mean (± is the change with lighter settings, and at least 0.01)
Mn: +1.30 ± 0.01, nominal charge +2, volume 11.2, sites from +1.30 to +1.31
Sn: +0.34 ± 0.01, nominal charge +2, volume 27.5, sites from -0.19 to +1.10
H: +0.43 ± 0.01, nominal charge -1, volume 5.1
N: -1.03 ± 0.01, nominal charge -3, volume 16.7, sites from -1.55 to -0.03
Nominal charges are assumed with the formula, for every polymorph alike, and need not be this structure's oxidation states

Hirshfeld charges (e), as each element's mean
Mn +0.21, Sn +0.10, H +0.07, N -0.22

Least density on the line between neighbours (e/Å³), as a mean, with their mean distance and the ELF there
N–N: 4.77 at 1.10 Å, ELF 0.87
H–N: 2.24 at 1.02 Å, ELF 0.98
Mn–N: 0.69 at 1.98 Å, ELF 0.30
Sn–N: 0.58 at 2.19 Å, ELF 0.35
Sn–Sn: 0.18 at 3.24 Å, ELF 0.42
Mn–Sn: 0.15 at 3.17 Å, ELF 0.31

Range of the smooth density's electrostatic energy at the nuclei, among each element's sites (eV; not core levels: no exchange, correlation or one-centre terms)
Mn 0.01, Sn 0.31, H 0.06, N 4.21

Moments of 0.1 μB or more, in spheres (radii Mn 0.90 Å; the spin outside is missed, so projected moments can be larger)
Mn +3.67, +3.67

Wall time and hardware
r²SCAN+rVV10+U, self-consistent (for the charges), in VASP at 600 eV, 18 atoms of S1685 (P1), 64 k-points, 108 bands: 1366 s on 16 CPU cores (AMD EPYC)
r²SCAN+rVV10+U, ELF of converged orbitals (for the charges), in VASP at 600 eV, 18 atoms of S1685 (P1), 64 k-points, 108 bands: 16 s on 16 CPU cores (AMD EPYC)
r²SCAN+U, self-consistent (for the charges' error bars), in VASP at 500 eV, 18 atoms of S1685 (P1), 4 k-points, 108 bands: 90 s on 16 CPU cores (AMD EPYC)
Bader basins in critic2, 18 atoms of S1685 (P1), grid 60×96×320: 4.7 s with 16 CPU threads (AMD EPYC)
Hirshfeld charges in critic2, 18 atoms of S1685 (P1), grid 60×96×320: 10.0 s with 16 CPU threads (AMD EPYC)
